# Thermal conductivity of the lattice: Tb2H5Cl, polymorph S6

The nominal charges in Tb2H5Cl are Tb +3, H -1 and Cl -1.

Thermal conductivity of the lattice of polymorph S6, from three-phonon and isotope scattering in the learned potential (phono3py, relaxation times, with the terms between branches)
| T (K) | Mean over directions (W/(m K)) | Share from coherence between branches |
| --- | --- | --- |
| 100 | 48.7 | 0% |
| 200 | 19.5 | 1% |
| 300 | 10.7 | 2% |
| 600 | 4.41 | 8% |
| 900 | 2.95 | 14% |

At 300 K, in W/(m K)
| Mean | Error bar | Along a | Along b | Along c | Mean with 30 nm grains |
| --- | --- | --- | --- | --- | --- |
| 11 | ±11 | 14.6 | 14.6 | 2.84 | 5.16 |

Sources of the error bar of S6, added in quadrature
| Source | Arithmetic | Change (W/(m K)) |
| --- | --- | --- |
| Mesh, carried on to an endless one | (10.691 − 9.050)/(∛(75/49) − 1) | 10.764 |
| Range of the constants | 9.802 − 9.050 | 0.752 |

Diffusivity κ/C and effusivity √(κC) of S6, from the mean conductivity and the harmonic heat capacity
| T (K) | κ (W/(m K)) | C (MJ/(m³ K)) | Diffusivity (mm²/s) | Effusivity (W √s/(m² K)) |
| --- | --- | --- | --- | --- |
| 100 | 48.7 | 0.931 | 52.3 | 6730 |
| 300 | 10.7 | 1.74 | 6.13 | 4320 |
| 600 | 4.41 | 2.62 | 1.69 | 3400 |

The modes of S6 at 300 K, with medians weighted by the heat carried as particles
| Median frequency (THz) | Speed (km/s) | Lifetime (ps) | Mean free path (nm) |
| --- | --- | --- | --- |
| 3.1 | 2.28 | 15 | 35 |

Anharmonicity of S6
| T (K) | Width ÷ frequency, capped at 100%, mean by heat capacity | Heat capacity in overdamped modes | Anharmonic share of the rms force |
| --- | --- | --- | --- |
| 100 | 0.1% | 0.0% | 32% |
| 300 | 1.8% | 0.0% | 33% |
| 600 | 5.2% | 0.0% | 38% |

Limits and warnings
The bar is the mean's alone, and covers the mesh and the range of the third-order constants, but those constants weren't tested against DFT for S6. It doesn't cover the harmonic supercell's size, four-phonon scattering, the shift of frequencies with temperature or defects, which may matter more.
Along the cell's longest repeat S6 conducts 2.82 W/(m K) at 300 K on the main mesh, and 0.355 on the coarser one. The main mesh is fine along that line and coarse across it, which can overstate the sound waves that run that way. So that value and the anisotropy aren't converged.
In S6 a coarser mesh changes the value at 300 K by −15%, so it isn't converged to better than that.
With the force constants interpolated between the supercell's own wave vectors, S6 has imaginary modes down to 6.95i THz, which are left out of any sum that meets them. At q = (1/3, −1/3, 0) in the conventional cell's reciprocal axes, interpolation gives 6.95i THz, and a supercell that holds that wave vector gives 6.91i THz. So the structure may distort when cold, and values that hang on the lowest modes are unsure.
For Tb in S6 42% of the rms force isn't harmonic at 100 K, so that element's motion is rough from there.
No separate long-range electric term is added to the phonons, so the splitting of longitudinal from transverse optical modes is missing at Γ and rough near it.
The values are for a perfect crystal, and assume that the phase survives at each temperature.

Wall time and hardware
The test of anharmonicity, the third-order constants and phono3py's three runs, in the learned potential, for S6 (64 atoms in the cell): 3,689 s on one H100 and 20 CPU cores, both shared with up to five other calculations.
